# Phonons of Te3As2 in DFT: MnAsTe4F

Calculated with VASP (r²SCAN+rVV10) and phonopy.

## The displacements

| Run | Atom | Displacement (Å) | Energy above the undisplaced cell (meV) | Restoring force over displacement (eV/Å²) | Electronic steps |
| --- | --- | --- | --- | --- | --- |
| 1 | As 1 | 0.0098 0.0090 0.0149 | 1.14 | 4.258 | 10 |
| 2 | As 1 | 0.0116 −0.0085 −0.0139 | 1.55 | 6.898 | 10 |
| 3 | As 13 | 0.0098 0.0090 0.0149 | 0.30 | 4.265 | 10 |
| 4 | As 13 | 0.0116 −0.0085 −0.0139 | 1.22 | 5.487 | 10 |
| 5 | Te 25 | 0.0098 0.0090 0.0149 | 1.58 | 5.689 | 10 |
| 6 | Te 25 | 0.0116 −0.0085 −0.0139 | 1.03 | 3.661 | 10 |
| 7 | Te 37 | 0.0098 0.0090 0.0149 | 0.89 | 4.297 | 10 |
| 8 | Te 37 | 0.0116 −0.0085 −0.0139 | 0.52 | 5.851 | 10 |
| 9 | Te 49 | 0.0098 0.0090 0.0149 | 0.84 | 5.002 | 10 |
| 10 | Te 49 | 0.0116 −0.0085 −0.0139 | 0.67 | 4.562 | 10 |
| 11 | As 1 | −0.0098 −0.0090 −0.0149 | 0.61 | 4.560 | 10 |
| 12 | As 1 | −0.0116 0.0085 0.0139 | 1.16 | 6.665 | 10 |
| 13 | As 13 | −0.0098 −0.0090 −0.0149 | 1.45 | 4.454 | 10 |
| 14 | As 13 | −0.0116 0.0085 0.0139 | 0.96 | 5.385 | 10 |
| 15 | Te 25 | −0.0098 −0.0090 −0.0149 | 0.63 | 5.404 | 10 |
| 16 | Te 25 | −0.0116 0.0085 0.0139 | 0.41 | 3.578 | 10 |
| 17 | Te 37 | −0.0098 −0.0090 −0.0149 | 0.85 | 4.421 | 10 |
| 18 | Te 37 | −0.0116 0.0085 0.0139 | 1.86 | 6.101 | 10 |
| 19 | Te 49 | −0.0098 −0.0090 −0.0149 | 1.20 | 5.235 | 10 |
| 20 | Te 49 | −0.0116 0.0085 0.0139 | 1.17 | 4.696 | 10 |

## The run that the report quotes

```
DAV:   4    -0.125268425405E+04   -0.30912E-02   -0.19226E-02  7192   0.434E-01    0.219E-01
DAV:   5    -0.125268364665E+04    0.60739E-03   -0.25728E-03  7384   0.243E-01    0.167E-01
DAV:   6    -0.125268355057E+04    0.96077E-04   -0.80720E-04  6688   0.118E-01    0.592E-02
DAV:   7    -0.125268352807E+04    0.22505E-04   -0.15713E-04  6432   0.799E-02    0.208E-02
DAV:   8    -0.125268352636E+04    0.17049E-05   -0.35976E-05  6576   0.458E-02    0.152E-02
DAV:   9    -0.125268352898E+04   -0.26178E-05   -0.16500E-05  4776   0.222E-02    0.690E-03
DAV:  10    -0.125268353068E+04   -0.16985E-05   -0.47828E-06  4392   0.169E-02
   1 F= -.12526835E+04 E0= -.12526835E+04  d E =-.159569E-13
```

```
  FREE ENERGIE OF THE ION-ELECTRON SYSTEM (eV)
  ---------------------------------------------------
  free  energy   TOTEN  =     -1252.68353068 eV

  energy  without entropy=    -1252.68353068  energy(sigma->0) =    -1252.68353068
 POSITION                                       TOTAL-FORCE (eV/Angst)
 -----------------------------------------------------------------------------------
      9.63921     -0.00848     -5.52628        -0.119632      0.040456      0.086257
      9.62762      8.03881     -5.51235        -0.019162     -0.005496     -0.000966
      9.62762      4.01940     -5.51235        -0.021556     -0.005942     -0.003043
      8.76831      8.03881      4.42176        -0.021532      0.001096     -0.005658
      8.76831      4.01940      4.42176        -0.021724      0.001210     -0.006048
      8.76831     12.05821      4.42176        -0.022007      0.000529     -0.005257
      5.13102      4.01940      5.57402         0.023091     -0.004153      0.009924
      5.13102     12.05821      5.57402         0.021759     -0.001424      0.005156
      5.13102      8.03881      5.57402         0.019846      0.003459      0.011848
      5.99032     -0.00000     -4.36009         0.024240     -0.000091      0.004776
      5.99032      8.03881     -4.36009         0.022304     -0.000835      0.005909
      5.99032      4.01940     -4.36009         0.022236     -0.001783      0.005300
      2.88735      4.01941      1.41023         0.026788     -0.009463      0.010049
      2.88735     12.05821      1.41023         0.019883     -0.000728      0.025756
      2.88735      8.03881      1.41023         0.016175      0.008574      0.017584
     10.26667      6.02911      1.44107         0.020688      0.000079      0.024572
     10.26667      2.00970      1.44107         0.019306     -0.000005      0.024977
     10.26667     10.04851      1.44107         0.019929      0.000144      0.024817
     11.87129     -0.00000     -1.34856        -0.020489      0.002435     -0.026416
     11.87129      8.03881     -1.34856        -0.019444     -0.000365     -0.025612
     11.87129      4.01940     -1.34856        -0.021181     -0.006794     -0.030330
      4.49197      2.00970     -1.37939        -0.015468     -0.000368     -0.027379
      4.49197     10.04851     -1.37939        -0.016717     -0.000668     -0.026004
      4.49197      6.02910     -1.37939        -0.017993      0.000812     -0.025464
      8.53890     -2.00970     -7.02350        -0.042828     -0.020090     -0.035010
      8.53890      6.02911     -7.02350        -0.036809      0.001021     -0.008190
      8.53890      2.00970     -7.02350        -0.030811     -0.003366     -0.015821
      7.67959      6.02911      2.91061        -0.034625     -0.000178     -0.006895
      7.67959      2.00970      2.91061        -0.035810      0.000073     -0.007571
      7.67959     10.04851      2.91061        -0.035850      0.000241     -0.007490
      6.21974      6.02910      7.08518         0.035906     -0.000566      0.007613
      6.21974     14.06791      7.08518         0.035946      0.001987      0.006407
      6.21974     10.04851      7.08518         0.035744     -0.000513      0.006313
      7.07905      2.00970     -2.84893         0.034699     -0.000207      0.007236
      7.07905     10.04851     -2.84893         0.035878      0.000377      0.006790
      7.07905      6.02910     -2.84893         0.035512     -0.000029      0.007757
      3.81446      6.02911      3.35803         0.113547     -0.004834     -0.070762
      3.81446     14.06791      3.35803         0.029446      0.000221     -0.022178
      3.81446     10.04851      3.35803         0.030246      0.000373     -0.022817
     11.19378      8.03881      3.38886         0.029187      0.000083     -0.021521
     11.19378      4.01940      3.38886         0.028393      0.000397     -0.022601
     11.19378     12.05821      3.38886         0.029765      0.000168     -0.022083
     10.94418     -2.00970     -3.29636        -0.029105     -0.000696      0.022031
     10.94418      6.02911     -3.29636        -0.030335      0.001056      0.021814
     10.94418      2.00970     -3.29636        -0.025454     -0.000235      0.023898
      3.56486     -0.00000     -3.32719        -0.030611     -0.000121      0.023660
      3.56486      8.03881     -3.32719        -0.029991      0.000135      0.022628
      3.56486      4.01940     -3.32719        -0.030256     -0.000289      0.022191
      5.44742      4.01940      0.35375         0.015240     -0.001645     -0.001752
      5.44742     12.05821      0.35375         0.019039      0.000262     -0.001840
      5.44742      8.03881      0.35375         0.019799      0.001658     -0.004148
     12.82674      6.02911      0.38458         0.019811      0.002686      0.001160
     12.82674      2.00970      0.38458         0.018684      0.000248     -0.001824
     12.82674     10.04851      0.38458         0.019583     -0.000341     -0.000508
      9.31121      0.00000     -0.29208        -0.018768      0.000239      0.001775
      9.31121      8.03881     -0.29208        -0.018605      0.000075      0.001604
      9.31121      4.01940     -0.29208        -0.018776     -0.000005      0.001603
      1.93189      2.00970     -0.32291        -0.018782      0.003797      0.005658
      1.93189     10.04851     -0.32291        -0.018441     -0.003282      0.006151
      1.93189      6.02911     -0.32291        -0.019904      0.000623      0.001974
 -----------------------------------------------------------------------------------
    total drift:                                0.001378     -0.000993     -0.002005
```

## Frequencies at the wave vectors that the supercell holds, in THz

(0.000, 0.500, 0.500): 0.69 0.79 0.97 1.14 1.36 1.49 1.55 1.64 1.86 2.07 2.44 2.76 2.82 2.96 3.07 3.21 3.25 3.35 3.44 3.73 3.84 4.01 4.10 4.78 5.19 5.19 5.69 5.82 6.20 6.22

(0.333, −0.167, 0.500): 1.21 1.28 1.37 1.52 1.57 1.80 2.23 2.24 2.45 2.51 2.59 2.67 2.76 2.78 2.96 3.01 3.32 3.38 3.62 3.67 3.72 3.91 4.22 4.46 4.66 4.69 5.39 5.53 5.92 5.96

(−0.333, −0.333, 0.000): 1.31 1.35 1.53 1.67 1.74 1.74 2.08 2.14 2.30 2.49 2.51 2.68 2.75 2.83 2.92 3.19 3.30 3.47 3.49 3.74 3.81 3.83 4.02 4.15 4.76 4.98 5.32 5.53 5.88 6.04

Further known sources of error: the phonons' missing dipole–dipole term.
